# Phonons of MgGa2Ge8 in DFT: MgGa2Ge20

Calculated with VASP (r²SCAN+rVV10) and phonopy.

## The displacements

| Run | Atom | Displacement (Å) | Energy above the undisplaced cell (meV) | Restoring force over displacement (eV/Å²) | Electronic steps |
| --- | --- | --- | --- | --- | --- |
| 1 | Mg 1 | −0.0103 −0.0036 −0.0168 | 0.48 | 3.776 | 20 |
| 2 | Ga 8 | −0.0103 −0.0036 −0.0168 | 0.91 | 8.850 | 37 |
| 3 | Ga 15 | −0.0103 −0.0036 −0.0168 | 2.15 | 9.359 | 18 |
| 4 | Ge 22 | −0.0103 −0.0036 −0.0168 | 1.81 | 11.176 | 24 |
| 5 | Ge 29 | −0.0103 −0.0036 −0.0168 | 0.53 | 7.132 | 34 |
| 6 | Ge 36 | −0.0103 −0.0036 −0.0168 | 2.49 | 11.002 | 20 |
| 7 | Ge 43 | −0.0103 −0.0036 −0.0168 | 2.48 | 10.940 | 22 |
| 8 | Ge 50 | −0.0103 −0.0036 −0.0168 | 2.25 | 10.687 | 35 |
| 9 | Ge 57 | −0.0103 −0.0036 −0.0168 | 2.07 | 7.207 | 26 |
| 10 | Ge 64 | −0.0103 −0.0036 −0.0168 | 1.63 | 11.272 | 34 |
| 11 | Ge 71 | −0.0103 −0.0036 −0.0168 | 1.62 | 11.022 | 35 |
| 12 | Mg 1 | 0.0103 0.0036 0.0168 | 0.70 | 3.731 | 34 |
| 13 | Ga 8 | 0.0103 0.0036 0.0168 | 1.91 | 9.025 | 55 |
| 14 | Ga 15 | 0.0103 0.0036 0.0168 | 0.87 | 9.197 | 32 |
| 15 | Ge 22 | 0.0103 0.0036 0.0168 | 2.36 | 11.205 | 40 |
| 16 | Ge 29 | 0.0103 0.0036 0.0168 | 2.08 | 7.286 | 90 |
| 17 | Ge 36 | 0.0103 0.0036 0.0168 | 1.51 | 11.423 | 31 |
| 18 | Ge 43 | 0.0103 0.0036 0.0168 | 1.75 | 11.353 | 33 |
| 19 | Ge 50 | 0.0103 0.0036 0.0168 | 1.75 | 10.668 | 26 |
| 20 | Ge 57 | 0.0103 0.0036 0.0168 | 0.44 | 7.036 | 21 |
| 21 | Ge 64 | 0.0103 0.0036 0.0168 | 2.16 | 11.040 | 53 |
| 22 | Ge 71 | 0.0103 0.0036 0.0168 | 2.55 | 10.567 | 34 |

## The run that the report quotes

```
DAV:  25    -0.937233249778E+03    0.20490E-03   -0.22471E-03 15568   0.285E-01    0.386E-01
DAV:  26    -0.937233183980E+03    0.65798E-04   -0.35896E-04 15024   0.129E-01    0.295E-01
DAV:  27    -0.937233084947E+03    0.99034E-04   -0.63680E-05 13504   0.196E-01    0.273E-01
DAV:  28    -0.937233048769E+03    0.36177E-04   -0.29049E-05 12496   0.111E-01    0.234E-01
DAV:  29    -0.937232997934E+03    0.50836E-04   -0.31523E-05 13600   0.137E-01    0.185E-01
DAV:  30    -0.937232932565E+03    0.65369E-04   -0.45933E-05 15208   0.540E-02    0.142E-01
DAV:  31    -0.937232933331E+03   -0.76636E-06   -0.16908E-05 12624   0.201E-02
   1 F= -.93723293E+03 E0= -.93720939E+03  d E =-.470778E-01
```

```
  FREE ENERGIE OF THE ION-ELECTRON SYSTEM (eV)
  ---------------------------------------------------
  free  energy   TOTEN  =      -937.23293333 eV

  energy  without entropy=     -937.18585553  energy(sigma->0) =     -937.20939443
 POSITION                                       TOTAL-FORCE (eV/Angst)
 -----------------------------------------------------------------------------------
      0.00000      0.00000    -13.77040         0.000077      0.000120     -0.006958
     -4.06627      7.04299    -13.77040         0.000084      0.000084     -0.007090
     -0.00000      7.04299    -13.77040        -0.000273     -0.000080     -0.007043
     -6.09941      3.52150    -13.77040        -0.000175      0.000213     -0.007130
     -2.03314      3.52150    -13.77040         0.000228      0.000261     -0.006912
     -8.13255      0.00000    -13.77040        -0.000105     -0.000180     -0.007013
     -4.06627      0.00000    -13.77040        -0.000244     -0.000458     -0.006946
     -8.13254     -2.34767    -15.99631        -0.007956     -0.008971     -0.025579
     -2.03314      8.21682    -15.99631         0.004586     -0.006380     -0.025169
     -8.13254      4.69533    -15.99631        -0.003579      0.011250     -0.025683
     -4.06627      4.69533    -15.99631         0.003143      0.007487     -0.025322
      0.00000      4.69533    -15.99631        -0.008204     -0.001274     -0.025347
     -6.09941      1.17383    -15.99631        -0.000070     -0.000074     -0.026162
     -2.03313      1.17383    -15.99631         0.013459     -0.001759     -0.024294
     -8.13254     -2.34767    -11.54899        -0.007568     -0.009013      0.038851
     -2.03314      8.21682    -11.54899         0.004682     -0.006626      0.038161
     -8.13254      4.69533    -11.54899        -0.004079      0.011908      0.037281
     -4.06627      4.69533    -11.54899         0.003629      0.007613      0.037778
      0.00000      4.69533    -11.54899        -0.008007     -0.000946      0.038431
     -6.09941      1.17383    -11.54899        -0.001099     -0.000822      0.038362
     -2.03313      1.17383    -11.54899         0.011858     -0.002027      0.039248
     -0.00000      2.34767     -2.61905         0.007117      0.004749      0.099352
     -6.09941     -1.17383     -2.61905         0.000520      0.000687     -0.021871
     -0.00000      9.39066     -2.61905        -0.001692     -0.002147     -0.021725
     -6.09941      5.86916     -2.61905         0.002009     -0.001678     -0.022019
     -2.03314      5.86916     -2.61905        -0.000302      0.000298     -0.022964
     -8.13255      2.34767     -2.61905         0.000287     -0.001083     -0.021773
     -4.06628      2.34767     -2.61905        -0.001559      0.001110     -0.022386
     -0.00000      2.34767    -15.14247         0.000030      0.000360     -0.047303
     -6.09941     -1.17383    -15.14247         0.000090     -0.000222     -0.047453
     -0.00000      9.39066    -15.14247        -0.000041     -0.000404     -0.048214
     -6.09941      5.86916    -15.14247         0.000376     -0.000331     -0.047491
     -2.03314      5.86916    -15.14247         0.000106     -0.000085     -0.048565
     -8.13255      2.34767    -15.14247        -0.000290      0.000427     -0.047482
     -4.06628      2.34767    -15.14247        -0.000251      0.000113     -0.047933
      0.01026      2.35122     -5.05532        -0.108171     -0.038342     -0.171053
     -6.09941     -1.17383     -5.07211         0.003081      0.000337      0.023501
     -0.00000      9.39066     -5.07211         0.002151      0.000743      0.025265
     -6.09941      5.86916     -5.07211        -0.002450     -0.004178      0.021579
     -2.03314      5.86916     -5.07211        -0.005284     -0.000742      0.021794
     -8.13255      2.34767     -5.07211         0.000781      0.002516      0.024786
     -4.06628      2.34767     -5.07211         0.003066      0.001706      0.025000
      0.00000      0.00000     -8.31299         0.000387      0.006687      0.025356
     -4.06627      7.04299     -8.31299        -0.002090      0.001444      0.024765
     -0.00000      7.04299     -8.31299         0.001781      0.001378      0.024533
     -6.09941      3.52150     -8.31299        -0.000621      0.000008      0.025214
     -2.03314      3.52150     -8.31299         0.005759     -0.005187      0.026920
     -8.13255      0.00000     -8.31299        -0.006753     -0.004762      0.023493
     -4.06627      0.00000     -8.31299         0.000744      0.000231      0.024575
     -8.13254     -2.34767     -1.82226         0.004051      0.000653      0.019651
     -2.03314      8.21682     -1.82226        -0.000900     -0.000271      0.016523
     -8.13254      4.69533     -1.82226        -0.000017     -0.002370      0.015387
     -4.06627      4.69533     -1.82226         0.000843     -0.000296      0.015907
      0.00000      4.69533     -1.82226         0.000638      0.003338      0.018351
     -6.09941      1.17383     -1.82226         0.000309     -0.000364      0.016406
     -2.03313      1.17383     -1.82226        -0.005262     -0.000377      0.012124
     -0.00000      2.34767    -12.39215        -0.000373      0.000290      0.050560
     -6.09941     -1.17383    -12.39215         0.000101     -0.000692      0.050944
     -0.00000      9.39066    -12.39215        -0.000443      0.000232      0.050489
     -6.09941      5.86916    -12.39215         0.000514     -0.000012      0.051394
     -2.03314      5.86916    -12.39215         0.000197     -0.000016      0.051846
     -8.13255      2.34767    -12.39215        -0.000765      0.000236      0.051669
     -4.06628      2.34767    -12.39215         0.000663     -0.000095      0.051682
      0.00000      0.00000     -5.85933         0.009207      0.046941      0.004898
     -4.06627      7.04299     -5.85933         0.000839      0.000879     -0.021899
     -0.00000      7.04299     -5.85933        -0.001439      0.000451     -0.023500
     -6.09941      3.52150     -5.85933         0.001610      0.002706     -0.021855
     -2.03314      3.52150     -5.85933         0.061993     -0.026719      0.010272
     -8.13255      0.00000     -5.85933         0.028005      0.014537     -0.018212
     -4.06627      0.00000     -5.85933         0.002318     -0.002552     -0.022283
     -8.13254     -2.34767     -9.10415        -0.000316     -0.000362     -0.029475
     -2.03314      8.21682     -9.10415        -0.000326      0.002258     -0.029621
     -8.13254      4.69533     -9.10415         0.000212     -0.000715     -0.027288
     -4.06627      4.69533     -9.10415        -0.002680     -0.001427     -0.028079
      0.00000      4.69533     -9.10415         0.001452     -0.000579     -0.029719
     -6.09941      1.17383     -9.10415         0.001106      0.000865     -0.025682
     -2.03313      1.17383     -9.10415        -0.000702     -0.000497     -0.029860
 -----------------------------------------------------------------------------------
    total drift:                                0.002804      0.000346      0.000439
```

## Frequencies at the wave vectors that the supercell holds, in THz

(0.286, 0.143, 0.000): 1.94 2.09 2.27 2.44 2.51 2.73 2.81 2.88 2.95 3.10 3.43 4.31 4.40 4.86 5.16 5.36 5.60 5.75 6.48 6.66 6.87 7.05 7.32 7.67 7.69 7.80 7.82 7.93 8.01 8.08 8.22 8.34 8.52

Further known sources of error: the electrons' incomplete convergence.
